# Thermal conductivity of the lattice: Na4MnSiPt2Pb4CSeF36, polymorph S72

The nominal charges in Na4MnSiPt2Pb4CSeF36 are Na +1, Mn +4, Si +4, Pt +4, Pb +2, C +4, Se +4 and F -1.

Thermal conductivity of the lattice of polymorph S72, from three-phonon and isotope scattering in the learned potential (phono3py, relaxation times, with the terms between branches)
| T (K) | Mean over directions (W/(m K)) | Share from coherence between branches |
| --- | --- | --- |
| 100 | 0.402 | 46% |
| 200 | 0.407 | 72% |
| 300 | 0.435 | 81% |
| 600 | 0.496 | 91% |
| 900 | 0.542 | 94% |

At 300 K, in W/(m K)
| Mean | Error bar | Along a | Along b | Along c | Mean with 30 nm grains |
| --- | --- | --- | --- | --- | --- |
| 0.43 | ±0.07 | 0.495 | 0.400 | 0.446 | 0.427 |

Sources of the error bar of S72, added in quadrature
| Source | Arithmetic | Change (W/(m K)) |
| --- | --- | --- |
| Mesh, carried on to an endless one | (0.435 − 0.413)/(∛(80/36) − 1) | 0.072 |
| Range of the constants | 0.421 − 0.413 | 0.008 |

Diffusivity κ/C and effusivity √(κC) of S72, from the mean conductivity and the harmonic heat capacity
| T (K) | κ (W/(m K)) | C (MJ/(m³ K)) | Diffusivity (mm²/s) | Effusivity (W √s/(m² K)) |
| --- | --- | --- | --- | --- |
| 100 | 0.402 | 1.27 | 0.315 | 720 |
| 300 | 0.435 | 2.31 | 0.188 | 1000 |
| 600 | 0.496 | 2.67 | 0.186 | 1150 |

The modes of S72 at 300 K, with medians weighted by the heat carried as particles
| Median frequency (THz) | Speed (km/s) | Lifetime (ps) | Mean free path (nm) |
| --- | --- | --- | --- |
| 0.9 | 0.99 | 1.4 | 1.2 |

Anharmonicity of S72
| T (K) | Width ÷ frequency, capped at 100%, mean by heat capacity | Heat capacity in overdamped modes | Anharmonic share of the rms force |
| --- | --- | --- | --- |
| 100 | 3.5% | 0.0% | 25% |
| 300 | 8.4% | 0.0% | 45% |
| 600 | 15.4% | 0.0% | 70% |

Limits and warnings
The bar is the mean's alone, and covers the mesh and the range of the third-order constants, but those constants weren't tested against DFT for S72. It doesn't cover the harmonic supercell's size, four-phonon scattering, the shift of frequencies with temperature or defects, which may matter more.
In S72 the modes' widths at 300 K average 8% of their frequencies, counting none as over 100%, and modes wider than their frequency hold 0.0% of the heat capacity. The theory takes the widths to be small, so the value is far rougher than its bar.
With the force constants interpolated between the supercell's own wave vectors, S72 has imaginary modes down to 0.22i THz, which are left out of any sum that meets them. At q = (0, 1/8, 1/8) in the conventional cell's reciprocal axes, interpolation gives 0.22i THz, and a supercell that holds that wave vector gives 0.23 THz. So that mode is an artefact of the interpolation.
The potential has no spins, so magnetic order, its heat capacity and its coupling to the lattice are left out.
In S72 45% of the rms force at 300 K isn't harmonic, so its values at that temperature and above are rough.
No separate long-range electric term is added to the phonons, so the splitting of longitudinal from transverse optical modes is missing at Γ and rough near it.
The values are for a perfect crystal, and assume that the phase survives at each temperature.

Wall time and hardware
The test of anharmonicity, the third-order constants and phono3py's three runs, in the learned potential, for S72 (50 atoms in the cell): 1,343 s on one H100 and 20 CPU cores, both shared with up to five other calculations.






Further known sources of error: the Lorentzian lines, which overstate the terms between branches.